# Self-consistent phonons for F3-1: Hf8GaMo4

Its self-consistent runs, the preliminary ones and those for corrections included. Energies and band edges depend on the cutoff and k-points, and different programs and functionals share no zero
| Program | Functional | Cutoff (eV) | Cell | Å³/atom | k-points | Energy (eV) | Pressure (GPa) | Largest force (eV/Å) |
| --- | --- | --- | --- | --- | --- | --- | --- | --- |
| Our DFT code | r2scan+rvv10 | 500 | Hf8Mo4Ga1 | 19.238 | 16 | −149497.58296 | 0.102 | 0.0627 |
| Our DFT code | r2scan+rvv10 | 500 | Hf8Mo4Ga1 | 19.245 | 47 | −149497.60144 | 0.010 | 0.0090 |
| Our DFT code | r2scan+rvv10 | 500 | Hf8Mo4Ga1 | 19.245 | 113 | −149497.59761 | 0.042 | 0.0199 |
| Our DFT code | r2scan+rvv10 | 500 | Hf8Mo4Ga1 | 19.245 | 72 | −149497.59619 | 0.063 | 0.0286 |
| Our DFT code | r2scan+rvv10 | 500 | Hf24Mo12Ga3 | 19.389 | 24 | −448490.63376 | −0.112 | 2.0129 |
| Our DFT code | r2scan+rvv10 | 500 | Hf24Mo12Ga3 | 19.389 | 24 | −448491.10117 | −0.381 | 1.6270 |
| Our DFT code | r2scan+rvv10 | 500 | Hf24Mo12Ga3 | 19.389 | 24 | −448491.00054 | −0.156 | 1.6802 |
| Our DFT code | r2scan+rvv10 | 500 | Hf24Mo12Ga3 | 19.389 | 24 | −448491.29930 | −0.472 | 1.3951 |
| Our DFT code | r2scan+rvv10 | 500 | Hf24Mo12Ga3 | 19.389 | 24 | −448491.13876 | −0.283 | 1.7568 |
| Our DFT code | r2scan+rvv10 | 500 | Hf24Mo12Ga3 | 19.389 | 24 | −448491.13303 | −0.346 | 2.0493 |
| Our DFT code | r2scan+rvv10 | 500 | Hf24Mo12Ga3 | 19.389 | 24 | −448491.14271 | −0.222 | 1.6923 |
| Our DFT code | r2scan+rvv10 | 500 | Hf24Mo12Ga3 | 19.389 | 24 | −448490.94826 | −0.048 | 1.4998 |
| Our DFT code | r2scan+rvv10 | 500 | Hf24Mo12Ga3 | 19.389 | 24 | −448490.99512 | −0.225 | 2.0798 |
| Our DFT code | r2scan+rvv10 | 500 | Hf24Mo12Ga3 | 19.389 | 24 | −448491.14886 | −0.309 | 1.3716 |
| Our DFT code | r2scan+rvv10 | 500 | Hf24Mo12Ga3 | 19.389 | 24 | −448491.12273 | −0.559 | 1.7327 |
| Our DFT code | r2scan+rvv10 | 500 | Hf24Mo12Ga3 | 19.389 | 24 | −448491.49749 | −0.588 | 1.4056 |
| Our DFT code | r2scan+rvv10 | 500 | Hf24Mo12Ga3 | 19.389 | 24 | −448491.35701 | −0.572 | 1.3544 |
| Our DFT code | r2scan+rvv10 | 500 | Hf24Mo12Ga3 | 19.389 | 24 | −448490.96266 | −0.352 | 2.1659 |
